# Tests for magnetic moments: MnAg2B12O21

The nominal charges in MnAg2B12O21 are Mn +2, Ag +2, B +3 and O -2.

Our DFT code, spin-polarised r²SCAN+U with U in eV of Ag 0.94 (matched to HSE06), Mn 5.27, polymorph F1 (state F1-1), seeded moments: free atoms (some lines and columns)
Crystal: 36 atoms, lattice volume = 370.112 Å³
Starting moments: Σ|m| = 7.25 μB on 5 of 36 sites
SCF iter   1: F=-32898.531692 eV  dr2=9.10e1  M=4.896 μB ∫|m|=5.199 μB
SCF iter   2: F=-32948.023670 eV  dr2=1.79e1  M=4.973 μB ∫|m|=5.589 μB
SCF iter   9: F=-32955.092487 eV  dr2=6.53e-4  M=5.000 μB ∫|m|=5.556 μB
SCF iter  16: F=-32955.115997 eV  dr2=3.59e-6  M=5.000 μB ∫|m|=5.437 μB
SCF converged after 16 iterations
Magnetization: 5.0000 μB (110.0000 up, 105.0000 down)
Absolute magnetization: 5.4467 μB (∫|ρ↑−ρ↓|, with the PAW one-centre terms)
E sigma→0 (E₀):  -32955.115997 eV

Our DFT code, spin-polarised r²SCAN+U with U in eV of Ag 0.94 (matched to HSE06), Mn 5.27, polymorph F1 (state F1-1), seeded moments: nominal charges (some lines and columns)
Crystal: 36 atoms, lattice volume = 370.112 Å³
Starting moments: Σ|m| = 6.9 μB on 5 of 36 sites
SCF iter   1: dr2=9.69e1  M=4.843 μB ∫|m|=5.155 μB
SCF iter   2: dr2=1.74e1  M=5.000 μB ∫|m|=5.650 μB
SCF iter  10: F=-32954.938449 eV  dr2=5.50e-3  M=5.000 μB ∫|m|=5.837 μB
SCF iter  19: F=-32955.116001 eV  dr2=1.12e-6  M=5.000 μB ∫|m|=5.436 μB
SCF converged after 19 iterations
Magnetization: 5.0000 μB (110.0000 up, 105.0000 down)
Absolute magnetization: 5.4454 μB (∫|ρ↑−ρ↓|, with the PAW one-centre terms)
E sigma→0 (E₀):  -32955.116001 eV

Our DFT code, spin-polarised r²SCAN+U with U in eV of Ag 0.94 (matched to HSE06), Mn 5.27, polymorph F1 (state F1-1), seeded moments: last state (some lines and columns)
Crystal: 36 atoms, lattice volume = 370.112 Å³
Starting moments: Σ|m| = 4.57 μB on 3 of 36 sites
SCF iter   1: dr2=1.43e2  M=3.916 μB ∫|m|=4.432 μB
SCF iter   2: dr2=2.59e1  M=4.628 μB ∫|m|=4.892 μB
SCF iter   9: dr2=8.48e-2  M=5.000 μB ∫|m|=5.419 μB
SCF iter  16: F=-32955.116000 eV  dr2=1.05e-5  M=5.000 μB ∫|m|=5.435 μB
SCF converged after 16 iterations
Magnetization: 5.0000 μB (110.0000 up, 105.0000 down)
Absolute magnetization: 5.4443 μB (∫|ρ↑−ρ↓|, with the PAW one-centre terms)
E sigma→0 (E₀):  -32955.116000 eV

Our DFT code, spin-polarised r²SCAN+U with U in eV of Ag 0.67 (matched to HSE06), Mn 5.87, polymorph S11, seeded moments: free atoms (some lines and columns)
Crystal: 36 atoms, lattice volume = 377.541 Å³
Starting moments: Σ|m| = 7 μB on 3 of 36 sites
SCF iter   1: F=-32889.488857 eV  dr2=1.00e2  M=4.790 μB ∫|m|=5.136 μB
SCF iter   2: F=-32939.075829 eV  dr2=3.07e1  M=3.002 μB ∫|m|=5.289 μB
SCF iter   9: F=-32953.661989 eV  dr2=2.02e-2  M=3.000 μB ∫|m|=4.449 μB
SCF iter  16: F=-32953.715829 eV  dr2=4.74e-6  M=3.000 μB ∫|m|=3.990 μB
SCF converged after 16 iterations
Magnetization: 3.0000 μB (109.0000 up, 106.0000 down)
Absolute magnetization: 4.0061 μB (∫|ρ↑−ρ↓|, with the PAW one-centre terms)
E sigma→0 (E₀):  -32953.715829 eV

Our DFT code, spin-polarised r²SCAN+U with U in eV of Ag 0.67 (matched to HSE06), Mn 5.87, polymorph S11, seeded moments: nominal charges (some lines and columns)
Crystal: 36 atoms, lattice volume = 377.541 Å³
Starting moments: Σ|m| = 6.65 μB on 3 of 36 sites
SCF iter   1: dr2=1.04e2  M=4.753 μB ∫|m|=5.128 μB
SCF iter   2: dr2=2.96e1  M=3.000 μB ∫|m|=5.229 μB
SCF iter  10: F=-32953.410541 eV  dr2=7.70e-3  M=3.000 μB ∫|m|=5.058 μB
SCF iter  19: F=-32953.715823 eV  dr2=6.40e-6  M=3.000 μB ∫|m|=3.991 μB
SCF converged after 19 iterations
Magnetization: 3.0000 μB (109.0000 up, 106.0000 down)
Absolute magnetization: 4.0075 μB (∫|ρ↑−ρ↓|, with the PAW one-centre terms)
E sigma→0 (E₀):  -32953.715823 eV

Our DFT code, spin-polarised r²SCAN+U with U in eV of Ag 0.67 (matched to HSE06), Mn 5.87, polymorph S11, seeded moments: last state (some lines and columns)
Crystal: 36 atoms, lattice volume = 377.541 Å³
Starting moments: Σ|m| = 3.28 μB on 1 of 36 sites
SCF iter   1: dr2=1.31e2  M=4.040 μB ∫|m|=4.615 μB
SCF iter   2: dr2=2.98e1  M=3.000 μB ∫|m|=3.678 μB
SCF iter   8: dr2=2.78e-3  M=3.000 μB ∫|m|=3.985 μB
SCF iter  14: F=-32953.715828 eV  dr2=1.92e-6  M=3.000 μB ∫|m|=3.987 μB
SCF converged after 14 iterations
Magnetization: 3.0000 μB (109.0000 up, 106.0000 down)
Absolute magnetization: 4.0036 μB (∫|ρ↑−ρ↓|, with the PAW one-centre terms)
E sigma→0 (E₀):  -32953.715828 eV

Our DFT code, spin-polarised r²SCAN+U with U in eV of Ag 8.61, Mn 6.5, polymorph S2, seeded moments: free atoms (some lines and columns)
Crystal: 36 atoms, lattice volume = 354.683 Å³
Starting moments: Σ|m| = 7 μB on 3 of 36 sites
SCF iter   1: F=-32917.908974 eV  dr2=6.81e1  M=3.000 μB ∫|m|=5.385 μB
SCF iter   2: F=-32946.986556 eV  dr2=1.78e1  M=3.000 μB ∫|m|=5.559 μB
SCF iter   8: F=-32953.635743 eV  dr2=6.82e-3  M=3.000 μB ∫|m|=5.212 μB
SCF iter  15: F=-32953.654598 eV  dr2=2.00e-6  M=3.000 μB ∫|m|=4.981 μB
SCF converged after 15 iterations
Magnetization: 3.0000 μB (109.0000 up, 106.0000 down)
Absolute magnetization: 4.9910 μB (∫|ρ↑−ρ↓|, with the PAW one-centre terms)
E sigma→0 (E₀):  -32953.654598 eV

Our DFT code, spin-polarised r²SCAN+U with U in eV of Ag 8.61, Mn 6.5, polymorph S2, seeded moments: nominal charges (some lines and columns)
Crystal: 36 atoms, lattice volume = 354.683 Å³
Starting moments: Σ|m| = 6.65 μB on 3 of 36 sites
SCF iter   1: dr2=6.96e1  M=3.463 μB ∫|m|=5.162 μB
SCF iter   2: dr2=2.73e1  M=5.747 μB ∫|m|=6.214 μB
SCF iter  14: F=-32950.424268 eV  dr2=5.57e0  M=3.000 μB ∫|m|=4.907 μB
SCF iter  26: F=-32953.654593 eV  dr2=1.51e-5  M=3.000 μB ∫|m|=4.977 μB
SCF converged after 26 iterations
Magnetization: 3.0000 μB (109.0000 up, 106.0000 down)
Absolute magnetization: 4.9867 μB (∫|ρ↑−ρ↓|, with the PAW one-centre terms)
E sigma→0 (E₀):  -32953.654593 eV

Our DFT code, spin-polarised r²SCAN+U with U in eV of Ag 8.61, Mn 6.5, polymorph S2, seeded moments: last state (some lines and columns)
Crystal: 36 atoms, lattice volume = 354.683 Å³
Starting moments: Σ|m| = 4.28 μB on 4 of 36 sites
SCF iter   1: dr2=8.18e1  M=3.000 μB ∫|m|=4.474 μB
SCF iter   2: dr2=1.98e1  M=3.000 μB ∫|m|=4.500 μB
SCF iter   7: dr2=5.60e-2  M=3.000 μB ∫|m|=4.943 μB
SCF iter  13: F=-32953.654579 eV  dr2=2.27e-5  M=3.000 μB ∫|m|=4.975 μB
SCF converged after 13 iterations
Magnetization: 3.0000 μB (109.0000 up, 106.0000 down)
Absolute magnetization: 4.9852 μB (∫|ρ↑−ρ↓|, with the PAW one-centre terms)
E sigma→0 (E₀):  -32953.654579 eV

Our DFT code, spin-polarised r²SCAN+U with U in eV of Ag 0.68 (matched to HSE06), Mn 6.03, polymorph S3, seeded moments: free atoms (some lines and columns)
Crystal: 36 atoms, lattice volume = 372.131 Å³
Starting moments: Σ|m| = 7 μB on 3 of 36 sites
SCF iter   1: F=-32896.608213 eV  dr2=9.25e1  M=4.873 μB ∫|m|=5.049 μB
SCF iter   2: F=-32946.318479 eV  dr2=1.95e1  M=3.000 μB ∫|m|=5.034 μB
SCF iter   8: F=-32953.929363 eV  dr2=1.56e-2  M=3.000 μB ∫|m|=4.635 μB
SCF iter  15: F=-32953.982631 eV  dr2=7.66e-6  M=3.000 μB ∫|m|=4.188 μB
SCF converged after 15 iterations
Magnetization: 3.0000 μB (109.0000 up, 106.0000 down)
Absolute magnetization: 4.2023 μB (∫|ρ↑−ρ↓|, with the PAW one-centre terms)
E sigma→0 (E₀):  -32953.982631 eV

Our DFT code, spin-polarised r²SCAN+U with U in eV of Ag 0.68 (matched to HSE06), Mn 6.03, polymorph S3, seeded moments: nominal charges (some lines and columns)
Crystal: 36 atoms, lattice volume = 372.131 Å³
Starting moments: Σ|m| = 6.65 μB on 3 of 36 sites
SCF iter   1: dr2=9.57e1  M=4.845 μB ∫|m|=5.026 μB
SCF iter   2: dr2=1.97e1  M=3.000 μB ∫|m|=4.942 μB
SCF iter  10: F=-32953.721863 eV  dr2=5.53e-3  M=3.000 μB ∫|m|=5.161 μB
SCF iter  19: F=-32953.982633 eV  dr2=7.31e-6  M=3.000 μB ∫|m|=4.185 μB
SCF converged after 19 iterations
Magnetization: 3.0000 μB (109.0000 up, 106.0000 down)
Absolute magnetization: 4.1993 μB (∫|ρ↑−ρ↓|, with the PAW one-centre terms)
E sigma→0 (E₀):  -32953.982633 eV

Our DFT code, spin-polarised r²SCAN+U with U in eV of Ag 0.68 (matched to HSE06), Mn 6.03, polymorph S3, seeded moments: last state (some lines and columns)
Crystal: 36 atoms, lattice volume = 372.131 Å³
Starting moments: Σ|m| = 3.38 μB on 1 of 36 sites
SCF iter   1: dr2=1.19e2  M=3.964 μB ∫|m|=4.440 μB
SCF iter   2: dr2=2.76e1  M=3.000 μB ∫|m|=3.778 μB
SCF iter   8: dr2=3.63e-3  M=3.000 μB ∫|m|=4.144 μB
SCF iter  15: F=-32953.982640 eV  dr2=2.65e-6  M=3.000 μB ∫|m|=4.181 μB
SCF converged after 15 iterations
Magnetization: 3.0000 μB (109.0000 up, 106.0000 down)
Absolute magnetization: 4.1949 μB (∫|ρ↑−ρ↓|, with the PAW one-centre terms)
E sigma→0 (E₀):  -32953.982640 eV

Our DFT code, spin-polarised r²SCAN+U with U in eV of Ag 4.0 (a trial value), Mn 6.89, polymorph S38, seeded moments: free atoms (some lines and columns)
Crystal: 36 atoms, lattice volume = 365.406 Å³
Starting moments: Σ|m| = 7.33 μB on 4 of 36 sites
SCF iter   1: F=-32904.101909 eV  dr2=8.45e1  M=3.000 μB ∫|m|=4.982 μB
SCF iter   2: F=-32939.381336 eV  dr2=2.63e1  M=3.000 μB ∫|m|=5.419 μB
SCF iter  11: F=-32952.440693 eV  dr2=7.59e-2  M=3.000 μB ∫|m|=5.190 μB
SCF iter  20: F=-32952.517211 eV  dr2=2.51e-6  M=3.000 μB ∫|m|=5.167 μB
SCF converged after 20 iterations
Magnetization: 3.0000 μB (109.0000 up, 106.0000 down)
Absolute magnetization: 5.1735 μB (∫|ρ↑−ρ↓|, with the PAW one-centre terms)
E sigma→0 (E₀):  -32952.517211 eV

Our DFT code, spin-polarised r²SCAN+U with U in eV of Ag 4.0 (a trial value), Mn 6.89, polymorph S38, seeded moments: nominal charges (some lines and columns)
Crystal: 36 atoms, lattice volume = 365.406 Å³
Starting moments: Σ|m| = 6.98 μB on 4 of 36 sites
SCF iter   1: dr2=9.00e1  M=3.000 μB ∫|m|=4.766 μB
SCF iter   2: dr2=2.72e1  M=3.000 μB ∫|m|=5.342 μB
SCF iter  12: F=-32952.243572 eV  dr2=3.62e-1  M=3.000 μB ∫|m|=5.395 μB
SCF iter  23: F=-32952.517215 eV  dr2=2.98e-6  M=3.000 μB ∫|m|=5.165 μB
SCF converged after 23 iterations
Magnetization: 3.0000 μB (109.0000 up, 106.0000 down)
Absolute magnetization: 5.1716 μB (∫|ρ↑−ρ↓|, with the PAW one-centre terms)
E sigma→0 (E₀):  -32952.517215 eV

Our DFT code, spin-polarised r²SCAN+U with U in eV of Ag 4.0 (a trial value), Mn 6.89, polymorph S38, seeded moments: last state (some lines and columns)
Crystal: 36 atoms, lattice volume = 365.406 Å³
Starting moments: Σ|m| = 4.46 μB on 2 of 36 sites
SCF iter   1: dr2=1.13e2  M=3.000 μB ∫|m|=3.780 μB
SCF iter   2: dr2=3.11e1  M=3.000 μB ∫|m|=4.461 μB
SCF iter  10: F=-32952.423491 eV  dr2=1.32e-1  M=3.000 μB ∫|m|=5.151 μB
SCF iter  19: F=-32952.517213 eV  dr2=2.06e-6  M=3.000 μB ∫|m|=5.168 μB
SCF converged after 19 iterations
Magnetization: 3.0000 μB (109.0000 up, 106.0000 down)
Absolute magnetization: 5.1738 μB (∫|ρ↑−ρ↓|, with the PAW one-centre terms)
E sigma→0 (E₀):  -32952.517213 eV

Our DFT code, spin-polarised r²SCAN+U with U in eV of Ag 0.65 (matched to HSE06), Mn 6.06, polymorph S5, seeded moments: free atoms (some lines and columns)
Crystal: 36 atoms, lattice volume = 396.676 Å³
Starting moments: Σ|m| = 7 μB on 3 of 36 sites
SCF iter   1: F=-32894.920488 eV  dr2=9.49e1  M=4.866 μB ∫|m|=5.097 μB
SCF iter   2: F=-32939.055889 eV  dr2=3.10e1  M=3.310 μB ∫|m|=5.163 μB
SCF iter   9: F=-32953.898801 eV  dr2=3.54e-2  M=3.000 μB ∫|m|=4.701 μB
SCF iter  17: F=-32953.952232 eV  dr2=8.86e-6  M=3.000 μB ∫|m|=4.300 μB
SCF converged after 17 iterations
Magnetization: 3.0000 μB (109.0000 up, 106.0000 down)
Absolute magnetization: 4.3126 μB (∫|ρ↑−ρ↓|, with the PAW one-centre terms)
E sigma→0 (E₀):  -32953.952232 eV

Our DFT code, spin-polarised r²SCAN+U with U in eV of Ag 0.65 (matched to HSE06), Mn 6.06, polymorph S5, seeded moments: nominal charges (some lines and columns)
Crystal: 36 atoms, lattice volume = 396.676 Å³
Starting moments: Σ|m| = 6.65 μB on 3 of 36 sites
SCF iter   1: dr2=9.85e1  M=4.840 μB ∫|m|=5.087 μB
SCF iter   2: dr2=2.93e1  M=3.137 μB ∫|m|=5.202 μB
SCF iter  10: F=-32953.705593 eV  dr2=1.37e-2  M=3.000 μB ∫|m|=5.216 μB
SCF iter  19: F=-32953.952234 eV  dr2=1.41e-5  M=3.000 μB ∫|m|=4.293 μB
SCF converged after 19 iterations
Magnetization: 3.0000 μB (109.0000 up, 106.0000 down)
Absolute magnetization: 4.3055 μB (∫|ρ↑−ρ↓|, with the PAW one-centre terms)
E sigma→0 (E₀):  -32953.952234 eV

Our DFT code, spin-polarised r²SCAN+U with U in eV of Ag 0.65 (matched to HSE06), Mn 6.06, polymorph S5, seeded moments: last state (some lines and columns)
Crystal: 36 atoms, lattice volume = 396.676 Å³
Starting moments: Σ|m| = 3.42 μB on 1 of 36 sites
SCF iter   1: dr2=1.27e2  M=4.339 μB ∫|m|=4.765 μB
SCF iter   2: dr2=2.85e1  M=3.000 μB ∫|m|=3.797 μB
SCF iter  10: F=-32953.950437 eV  dr2=2.72e-4  M=3.000 μB ∫|m|=4.235 μB
SCF iter  18: F=-32953.952257 eV  dr2=1.13e-6  M=3.000 μB ∫|m|=4.289 μB
SCF converged after 18 iterations
Magnetization: 3.0000 μB (109.0000 up, 106.0000 down)
Absolute magnetization: 4.3022 μB (∫|ρ↑−ρ↓|, with the PAW one-centre terms)
E sigma→0 (E₀):  -32953.952257 eV

Our DFT code, spin-polarised r²SCAN+U with U in eV of Ag 0.61 (matched to HSE06), Mn 6.11, polymorph S7, seeded moments: free atoms (some lines and columns)
Crystal: 36 atoms, lattice volume = 354.824 Å³
Starting moments: Σ|m| = 7 μB on 3 of 36 sites
SCF iter   1: F=-32914.735218 eV  dr2=7.24e1  M=3.000 μB ∫|m|=5.360 μB
SCF iter   2: F=-32946.805354 eV  dr2=1.82e1  M=3.000 μB ∫|m|=5.457 μB
SCF iter   8: F=-32953.764718 eV  dr2=4.47e-3  M=3.000 μB ∫|m|=5.076 μB
SCF iter  15: F=-32953.787934 eV  dr2=2.44e-6  M=3.000 μB ∫|m|=4.817 μB
SCF converged after 15 iterations
Magnetization: 3.0000 μB (109.0000 up, 106.0000 down)
Absolute magnetization: 4.8278 μB (∫|ρ↑−ρ↓|, with the PAW one-centre terms)
E sigma→0 (E₀):  -32953.787934 eV

Our DFT code, spin-polarised r²SCAN+U with U in eV of Ag 0.61 (matched to HSE06), Mn 6.11, polymorph S7, seeded moments: nominal charges (some lines and columns)
Crystal: 36 atoms, lattice volume = 354.824 Å³
Starting moments: Σ|m| = 6.65 μB on 3 of 36 sites
SCF iter   1: dr2=7.53e1  M=3.000 μB ∫|m|=5.190 μB
SCF iter   2: dr2=1.80e1  M=3.000 μB ∫|m|=5.392 μB
SCF iter  10: F=-32953.628038 eV  dr2=9.92e-3  M=3.023 μB ∫|m|=5.473 μB
SCF iter  18: F=-32953.787929 eV  dr2=8.33e-6  M=3.000 μB ∫|m|=4.818 μB
SCF converged after 18 iterations
Magnetization: 3.0000 μB (109.0000 up, 106.0000 down)
Absolute magnetization: 4.8285 μB (∫|ρ↑−ρ↓|, with the PAW one-centre terms)
E sigma→0 (E₀):  -32953.787929 eV

Our DFT code, spin-polarised r²SCAN+U with U in eV of Ag 0.61 (matched to HSE06), Mn 6.11, polymorph S7, seeded moments: last state (some lines and columns)
Crystal: 36 atoms, lattice volume = 354.824 Å³
Starting moments: Σ|m| = 3.68 μB on 3 of 36 sites
SCF iter   1: dr2=9.64e1  M=3.000 μB ∫|m|=4.031 μB
SCF iter   2: dr2=2.52e1  M=3.000 μB ∫|m|=3.911 μB
SCF iter   9: dr2=1.10e-3  M=3.000 μB ∫|m|=4.580 μB
SCF iter  17: F=-32953.787935 eV  dr2=2.56e-6  M=3.000 μB ∫|m|=4.815 μB
SCF converged after 17 iterations
Magnetization: 3.0000 μB (109.0000 up, 106.0000 down)
Absolute magnetization: 4.8255 μB (∫|ρ↑−ρ↓|, with the PAW one-centre terms)
E sigma→0 (E₀):  -32953.787935 eV

Our DFT code, spin-polarised r²SCAN+U with U in eV of Ag 4.0 (a trial value), Mn 6.13, polymorph S86, seeded moments: free atoms (some lines and columns)
Crystal: 36 atoms, lattice volume = 468.734 Å³
Starting moments: Σ|m| = 7 μB on 3 of 36 sites
SCF iter   1: F=-32891.590868 eV  dr2=1.00e2  M=3.675 μB ∫|m|=4.752 μB
SCF iter   2: F=-32938.011907 eV  dr2=3.17e1  M=3.011 μB ∫|m|=5.197 μB
SCF iter   9: F=-32952.731120 eV  dr2=1.34e-2  M=3.000 μB ∫|m|=4.806 μB
SCF iter  16: F=-32952.748141 eV  dr2=4.18e-6  M=3.000 μB ∫|m|=4.650 μB
SCF converged after 16 iterations
Magnetization: 3.0000 μB (109.0000 up, 106.0000 down)
Absolute magnetization: 4.6600 μB (∫|ρ↑−ρ↓|, with the PAW one-centre terms)
E sigma→0 (E₀):  -32952.748141 eV

Our DFT code, spin-polarised r²SCAN+U with U in eV of Ag 4.0 (a trial value), Mn 6.13, polymorph S86, seeded moments: nominal charges (some lines and columns)
Crystal: 36 atoms, lattice volume = 468.734 Å³
Starting moments: Σ|m| = 6.65 μB on 3 of 36 sites
SCF iter   1: dr2=1.05e2  M=3.612 μB ∫|m|=4.636 μB
SCF iter   2: dr2=3.18e1  M=3.093 μB ∫|m|=5.222 μB
SCF iter  13: F=-32951.962022 eV  dr2=1.38e0  M=3.000 μB ∫|m|=4.972 μB
SCF iter  24: F=-32952.748143 eV  dr2=1.90e-6  M=3.000 μB ∫|m|=4.650 μB
SCF converged after 24 iterations
Magnetization: 3.0000 μB (109.0000 up, 106.0000 down)
Absolute magnetization: 4.6609 μB (∫|ρ↑−ρ↓|, with the PAW one-centre terms)
E sigma→0 (E₀):  -32952.748143 eV

Our DFT code, spin-polarised r²SCAN+U with U in eV of Ag 4.0 (a trial value), Mn 6.13, polymorph S86, seeded moments: last state (some lines and columns)
Crystal: 36 atoms, lattice volume = 468.734 Å³
Starting moments: Σ|m| = 3.65 μB on 2 of 36 sites
SCF iter   1: dr2=1.94e2  M=1.009 μB ∫|m|=3.019 μB
SCF iter   2: dr2=6.42e1  M=3.000 μB ∫|m|=3.333 μB
SCF iter  11: F=-32952.730867 eV  dr2=1.15e-3  M=3.000 μB ∫|m|=4.403 μB
SCF iter  20: F=-32952.748130 eV  dr2=1.58e-5  M=3.000 μB ∫|m|=4.648 μB
SCF converged after 20 iterations
Magnetization: 3.0000 μB (109.0000 up, 106.0000 down)
Absolute magnetization: 4.6587 μB (∫|ρ↑−ρ↓|, with the PAW one-centre terms)
E sigma→0 (E₀):  -32952.748130 eV
